# Thermoelectric transport: RbXeF3, polymorph S8

The nominal charges in RbXeF3 are Rb +1, Xe +2 and F -1.

Seebeck coefficient from the bands alone at 300 K, by net doping, for S8 with a gap of 5.83 eV, in μV/K (VASP, r²SCAN without spin–orbit coupling; BoltzTraP2; ± is the largest change with a tenth of the k-points left out)
| State | Carriers | 10¹⁸ per cm³ | 10¹⁹ | 10²⁰ | 10¹⁹, with the rate following the density of states |
| --- | --- | --- | --- | --- | --- |
| S8 | electrons | −591 | −393 ± 5 | −196 | −370 |

Flat bands
The holes of S8 have a mass over 30, so a band's Seebeck coefficient doesn't apply to them.

No power factor or zT
Neither is given for holes and electrons, since their scattering wasn't calculated.
